# Phonons of Cu2SiS3 in DFT: Ce2CuSi3S9F

Calculated with VASP (r²SCAN+rVV10) and phonopy.

## The displacements

| Run | Atom | Displacement (Å) | Energy above the undisplaced cell (meV) | Restoring force over displacement (eV/Å²) | Electronic steps |
| --- | --- | --- | --- | --- | --- |
| 1 | Si 1 | −0.0162 0.0000 0.0118 | 3.38 | 16.812 | 13 |
| 2 | Si 1 | 0.0136 −0.0100 0.0107 | 3.44 | 16.931 | 13 |
| 3 | Si 1 | 0.0136 0.0100 0.0107 | 3.85 | 19.229 | 13 |
| 4 | S 11 | −0.0162 0.0000 0.0118 | 2.32 | 11.615 | 13 |
| 5 | S 11 | 0.0136 −0.0100 0.0107 | 1.92 | 9.343 | 13 |
| 6 | S 11 | 0.0136 0.0100 0.0107 | 2.63 | 12.807 | 13 |
| 7 | S 21 | −0.0162 0.0000 0.0118 | 2.08 | 9.740 | 13 |
| 8 | S 21 | 0.0136 −0.0100 0.0107 | 1.94 | 9.299 | 13 |
| 9 | S 21 | 0.0136 0.0100 0.0107 | 2.52 | 11.259 | 13 |
| 10 | S 31 | −0.0162 0.0000 0.0118 | 2.62 | 12.654 | 13 |
| 11 | S 31 | 0.0136 −0.0100 0.0107 | 2.73 | 13.941 | 13 |
| 12 | S 31 | 0.0136 0.0100 0.0107 | 2.81 | 14.068 | 14 |
| 13 | Cu 41 | −0.0162 0.0000 0.0118 | 0.94 | 4.413 | 13 |
| 14 | Cu 41 | 0.0136 −0.0100 0.0107 | 0.92 | 4.701 | 12 |
| 15 | Cu 41 | 0.0136 0.0100 0.0107 | 0.98 | 4.636 | 14 |
| 16 | Cu 51 | −0.0162 0.0000 0.0118 | 0.86 | 3.789 | 13 |
| 17 | Cu 51 | 0.0136 −0.0100 0.0107 | 0.82 | 3.994 | 12 |
| 18 | Cu 51 | 0.0136 0.0100 0.0107 | 0.83 | 4.172 | 13 |
| 19 | Si 1 | 0.0162 0.0000 −0.0118 | 3.42 | 16.833 | 13 |
| 20 | Si 1 | −0.0136 0.0100 −0.0107 | 3.34 | 16.589 | 13 |
| 21 | Si 1 | −0.0136 −0.0100 −0.0107 | 3.84 | 18.899 | 13 |
| 22 | S 11 | 0.0162 0.0000 −0.0118 | 2.41 | 11.641 | 13 |
| 23 | S 11 | −0.0136 0.0100 −0.0107 | 1.90 | 9.392 | 13 |
| 24 | S 11 | −0.0136 −0.0100 −0.0107 | 2.57 | 12.847 | 13 |
| 25 | S 21 | 0.0162 0.0000 −0.0118 | 1.91 | 9.877 | 14 |
| 26 | S 21 | −0.0136 0.0100 −0.0107 | 1.86 | 9.315 | 13 |
| 27 | S 21 | −0.0136 −0.0100 −0.0107 | 2.07 | 11.276 | 13 |
| 28 | S 31 | 0.0162 0.0000 −0.0118 | 2.47 | 12.484 | 13 |
| 29 | S 31 | −0.0136 0.0100 −0.0107 | 3.01 | 14.412 | 13 |
| 30 | S 31 | −0.0136 −0.0100 −0.0107 | 3.00 | 14.590 | 13 |
| 31 | Cu 41 | 0.0162 0.0000 −0.0118 | 1.02 | 4.958 | 12 |
| 32 | Cu 41 | −0.0136 0.0100 −0.0107 | 1.03 | 4.657 | 13 |
| 33 | Cu 41 | −0.0136 −0.0100 −0.0107 | 0.92 | 4.426 | 12 |
| 34 | Cu 51 | 0.0162 0.0000 −0.0118 | 0.80 | 4.281 | 13 |
| 35 | Cu 51 | −0.0136 0.0100 −0.0107 | 0.88 | 4.112 | 13 |
| 36 | Cu 51 | −0.0136 −0.0100 −0.0107 | 0.92 | 4.211 | 13 |

## The run that the report quotes

```
DAV:   7    -0.566342766521E+03    0.77160E-04   -0.12153E-02  7512   0.849E-01    0.456E-01
DAV:   8    -0.566342381261E+03    0.38526E-03   -0.36740E-03  6080   0.595E-01    0.188E-01
DAV:   9    -0.566342445607E+03   -0.64346E-04   -0.15103E-03  7888   0.199E-01    0.909E-02
DAV:  10    -0.566342447213E+03   -0.16056E-05   -0.17231E-04  5968   0.768E-02    0.803E-02
DAV:  11    -0.566342438543E+03    0.86698E-05   -0.98934E-05  7488   0.266E-02    0.361E-02
DAV:  12    -0.566342440579E+03   -0.20363E-05   -0.19824E-05  5272   0.224E-02    0.204E-02
DAV:  13    -0.566342440845E+03   -0.26584E-06   -0.33242E-06  2888   0.142E-02
   1 F= -.56634244E+03 E0= -.56634244E+03  d E =-.547410E-18
```

```
  FREE ENERGIE OF THE ION-ELECTRON SYSTEM (eV)
  ---------------------------------------------------
  free  energy   TOTEN  =      -566.34244085 eV

  energy  without entropy=     -566.34244085  energy(sigma->0) =     -566.34244085
 POSITION                                       TOTAL-FORCE (eV/Angst)
 -----------------------------------------------------------------------------------
     -1.80637     -0.94032      6.06562        -0.323725     -0.053619      0.131377
      7.59643      4.58936      6.02764         0.004267      0.002116      0.001820
      8.80145     -0.94032     11.96786        -0.002225      0.002500      0.002066
      2.52214     -0.94032     12.00104         0.001968      0.000971      0.008026
      4.45678     -0.94032      6.04423        -0.000335      0.003640     -0.004594
      9.76876      0.94032      8.98945         0.003129     -0.005779     -0.001036
      3.48945      0.94032      9.02263        -0.000754      0.000578      0.002725
     -2.78986      0.94032      9.05581        -0.003381     -0.006412     -0.029299
     -0.85522      0.94032      3.09900         0.009783      0.019076     -0.011002
      7.83413      0.94032     14.94626        -0.001188     -0.002787      0.001985
      4.59505      2.88381     12.56922         0.081770      0.102349     -0.043624
      6.52969      2.88381      6.61241        -0.005121     -0.001514      0.002273
      0.25038      2.88381      6.64559        -0.004600      0.000526      0.001230
      1.45540     -2.64587     12.58581        -0.004316     -0.000837      0.001129
      3.39003     -2.64587      6.62900        -0.004309     -0.001377      0.003578
      8.70202      2.64587      9.57423        -0.004546      0.004024      0.002063
      2.42271      2.64587      9.60741        -0.003267     -0.000251      0.000363
      4.35735      2.64587      3.65059        -0.004056      0.002550      0.005489
      5.56237     -2.88381      9.59082        -0.002263     -0.003568      0.001811
     -0.71694     -2.88381      9.62400        -0.001612      0.000812      0.000614
      4.33534     -0.83719      3.81163        -0.001048     -0.010723     -0.004207
     -1.94397     -0.83719      3.84481         0.004785     -0.011461     -0.067592
      6.74538     -0.83719     15.69207        -0.003277     -0.008471     -0.009646
      8.68001     -0.83719      9.73526        -0.002529     -0.009247     -0.007533
      2.40070     -0.83719      9.76844        -0.001446     -0.008705     -0.012602
      7.71269      0.83719     12.71366        -0.004724      0.006842     -0.010180
      1.43338      0.83719     12.74684        -0.004038      0.011423     -0.008149
      3.36802      0.83719      6.79003        -0.002535      0.008279     -0.008136
     -2.91129      0.83719      6.82321         0.046656     -0.046199     -0.031532
      6.50767     -4.69249      6.77344        -0.004437      0.008729     -0.006612
     -6.08515     -0.93207      6.67509         0.001314     -0.002112      0.001429
     10.81815     -0.93207     12.53236         0.008238     -0.002474      0.004104
      4.53884     -0.93207     12.56554         0.002469     -0.001593     -0.000291
      6.47347     -0.93207      6.60873         0.003217     -0.002556      0.002802
      0.19416     -0.93207      6.64191         0.162969     -0.000968      0.031813
     11.78546      0.93207      9.55396         0.002784      0.003303      0.003703
      5.50615      0.93207      9.58714         0.003868      0.000487      0.001432
     -0.77316      0.93207      9.62032         0.009502      0.001799      0.004965
      1.16148      0.93207      3.66350         0.002181     -0.000734      0.003715
      2.36650     -4.59761      9.60373         0.005348      0.002743      0.004320
      1.22408     -2.82379      5.92464         0.006371     -0.010056      0.000372
      2.42910      2.70589     11.86486         0.007516     -0.002203      0.004254
      4.36373      2.70589      5.90805        -0.000186     -0.003794      0.001695
      5.56875     -2.82379     11.84827        -0.003648     -0.007546      0.006853
     -0.71056     -2.82379     11.88145         0.000594     -0.003211      0.002758
     -2.88290     -2.70589      8.91964         0.000240      0.005078     -0.005529
      6.53607      2.82379      8.86987         0.001297     -0.000936     -0.000993
      0.25676      2.82379      8.90305         0.000105      0.003776      0.002799
      9.67572     -2.70589      8.85328         0.000935      0.004555      0.002159
      3.39641     -2.70589      8.88646        -0.000048      0.003361      0.002739
      2.19217     -0.96621      2.96062         0.003814      0.001262     -0.001006
      3.39719      4.56347      8.90084        -0.004818     -0.000802      0.000365
      4.60221     -0.96621     14.84106         0.002237      0.000997     -0.000491
      6.53685     -0.96621      8.88425         0.002870      0.001376     -0.000312
      0.25754     -0.96621      8.91743        -0.000642      0.000837      0.010939
     11.84884      0.96621     11.82948         0.002562     -0.001180     -0.000363
      5.56953      0.96621     11.86266        -0.003030      0.005632      0.005677
     -0.70978      0.96621     11.89584         0.003545     -0.001332     -0.000106
      1.22486      0.96621      5.93902         0.008037      0.005329     -0.002679
     -5.05445      0.96621      5.97220         0.007734     -0.002501      0.002073
 -----------------------------------------------------------------------------------
    total drift:                                0.041480     -0.000046     -0.076283
```

## Frequencies at the wave vectors that the supercell holds, in THz

(−0.400, −0.400, −0.200): 1.98 2.10 2.15 2.26 2.37 2.43 2.61 2.74 3.19 3.33 3.61 3.79 5.21 5.48 5.76 5.83 6.59 6.92 7.71 7.81 8.41 8.47 8.70 9.09 9.11 9.22 9.65 9.71 10.76 10.87 12.13 12.65 14.86 15.25 16.97 17.14

(0.200, 0.200, −0.400): 2.05 2.06 2.22 2.24 2.43 2.51 2.65 2.74 3.04 3.46 3.85 4.05 4.83 5.51 5.60 5.87 6.57 7.24 7.71 7.83 8.36 8.66 8.82 9.00 9.17 9.19 9.57 9.64 10.63 10.77 11.94 12.73 14.90 15.39 16.80 17.22

Further known sources of error: the phonons' missing dipole–dipole term.
